# A pull to the peak of the stress for S2: HfMo3F22

Its self-consistent runs, the preliminary ones and those for corrections included. Energies and band edges depend on the cutoff and k-points, and different programs and functionals share no zero. A gap that is reported also takes in k-points off these meshes
| Program | Functional | Cutoff (eV) | Cell | Å³/atom | k-points | Energy (eV) | Band edges on its mesh (eV) | Pressure (GPa) | Largest force (eV/Å) |
| --- | --- | --- | --- | --- | --- | --- | --- | --- | --- |
| Our DFT code | r2scan+rvv10 | 500 | Hf2Mo6F44 | 13.597 | 10 | −96894.46709 | 0.4279 4.5937 | −0.000 | 0.0020 |
| Our DFT code | r2scan+rvv10 | 500 | Hf2Mo6F44 | 13.597 | 31 | −96894.46713 | 0.4293 4.5937 | 0.000 | 0.0019 |
| Our DFT code | r2scan+rvv10 | 500 | Hf2Mo6F44 | 13.656 | 14 | −96894.46339 | 0.3749 4.5461 | −0.061 | 0.0011 |
| Our DFT code | r2scan+rvv10 | 500 | Hf2Mo6F44 | 13.793 | 14 | −96894.45816 | 0.2620 4.4396 | −0.205 | 0.0008 |
| Our DFT code | r2scan+rvv10 | 500 | Hf2Mo6F44 | 13.793 | 14 | −96894.45727 | 0.2558 4.4383 | −0.201 | 0.0014 |
| Our DFT code | r2scan+rvv10 | 500 | Hf2Mo6F44 | 13.655 | 14 | −96894.46004 | 0.3761 4.5467 | −0.052 | 0.0005 |
| Our DFT code | r2scan+rvv10 | 500 | Hf2Mo6F44 | 13.655 | 14 | −96894.45943 | 0.3708 4.5544 | −0.060 | 0.0024 |
| Our DFT code | r2scan+rvv10 | 500 | Hf2Mo6F44 | 13.655 | 14 | −96894.45881 | 0.3804 4.5443 | −0.059 | 0.0017 |
| Our DFT code | r2scan+rvv10 | 500 | Hf2Mo6F44 | 13.649 | 14 | −96894.46358 | 0.3804 4.5522 | −0.054 | 0.0009 |
| Our DFT code | r2scan+rvv10 | 500 | Hf2Mo6F44 | 13.799 | 14 | −96894.41452 | 0.2432 4.4390 | −0.157 | 0.0017 |
| Our DFT code | r2scan+rvv10 | 500 | Hf2Mo6F44 | 13.828 | 14 | −96894.41595 | 0.2231 4.4134 | −0.191 | 0.0020 |
| Our DFT code | r2scan+rvv10 | 500 | Hf2Mo6F44 | 13.816 | 14 | −96894.41607 | 0.2331 4.4230 | −0.179 | 0.0012 |
| Our DFT code | r2scan+rvv10 | 500 | Hf2Mo6F44 | 14.018 | 14 | −96894.30536 | 0.0591 4.2721 | −0.248 | 0.0015 |
| Our DFT code | r2scan+rvv10 | 500 | Hf2Mo6F44 | 13.960 | 14 | −96894.31799 | 0.1177 4.3083 | −0.213 | 0.0020 |
| Our DFT code | r2scan+rvv10 | 500 | Hf2Mo6F44 | 13.896 | 14 | −96894.32014 | 0.1754 4.3535 | −0.158 | 0.0012 |
| Our DFT code | r2scan+rvv10 | 500 | Hf2Mo6F44 | 13.887 | 14 | −96894.32023 | 0.1826 4.3612 | −0.150 | 0.0016 |
| Our DFT code | r2scan+rvv10 | 500 | Hf2Mo6F44 | 13.884 | 14 | −96894.32020 | 0.1848 4.3638 | −0.151 | 0.0024 |
| Our DFT code | r2scan+rvv10 | 500 | Hf2Mo6F44 | 13.863 | 14 | −96894.31988 | 0.2021 4.3800 | −0.128 | 0.0018 |
| Our DFT code | r2scan+rvv10 | 500 | Hf2Mo6F44 | 13.878 | 14 | −96894.32022 | 0.1901 4.3683 | −0.142 | 0.0020 |
| Our DFT code | r2scan+rvv10 | 500 | Hf2Mo6F44 | 13.885 | 14 | −96894.32025 | 0.1838 4.3632 | −0.148 | 0.0013 |
| Our DFT code | r2scan+rvv10 | 500 | Hf2Mo6F44 | 13.734 | 14 | −96894.44563 | 0.3053 4.4856 | −0.126 | 0.0006 |
| Our DFT code | r2scan+rvv10 | 500 | Hf2Mo6F44 | 13.732 | 14 | −96894.44565 | 0.3064 4.4875 | −0.124 | 0.0014 |
| Our DFT code | r2scan+rvv10 | 500 | Hf2Mo6F44 | 13.857 | 14 | −96894.36546 | 0.2032 4.3896 | −0.167 | 0.0015 |
| Our DFT code | r2scan+rvv10 | 500 | Hf2Mo6F44 | 13.889 | 14 | −96894.36609 | 0.1738 4.3665 | −0.197 | 0.0008 |
| Our DFT code | r2scan+rvv10 | 500 | Hf2Mo6F44 | 13.894 | 14 | −96894.36612 | 0.1698 4.3629 | −0.201 | 0.0008 |
| Our DFT code | r2scan+rvv10 | 500 | Hf2Mo6F44 | 13.856 | 14 | −96894.39181 | 0.2006 4.3932 | −0.191 | 0.0010 |
| Our DFT code | r2scan+rvv10 | 500 | Hf2Mo6F44 | 13.862 | 14 | −96894.39181 | 0.1950 4.3884 | −0.197 | 0.0009 |
| Our DFT code | r2scan+rvv10 | 500 | Hf2Mo6F44 | 13.929 | 14 | −96894.34089 | 0.1408 4.3346 | −0.209 | 0.0012 |
| Our DFT code | r2scan+rvv10 | 500 | Hf2Mo6F44 | 13.908 | 14 | −96894.34121 | 0.1607 4.3493 | −0.190 | 0.0018 |
